# A search for hops corrected by DFT for S7: In3Ag3N4O16

Its self-consistent runs
| Program | Functional | Cutoff (eV) | Cell | Å³/atom | k-points | Energy (eV) | Pressure (GPa) | Largest force (eV/Å) |
| --- | --- | --- | --- | --- | --- | --- | --- | --- |
| VASP | r2scan+rvv10 (charge +1) | 600 | Ag13In12N16O64 | 12.259 | 1 | −1101.48804 | −0.866 | 0.5372 |
| VASP | r2scan+rvv10 (charge +1) | 600 | Ag13In12N16O64 | 12.259 | 1 | −1101.54928 | −0.652 | 0.1613 |
| VASP | r2scan+rvv10 (charge +1) | 600 | Ag13In12N16O64 | 12.259 | 1 | −1101.41996 | −0.737 | 0.2141 |
| VASP | r2scan+rvv10 (charge +1) | 600 | Ag13In12N16O64 | 12.259 | 1 | −1101.47585 | −0.617 | 0.0923 |
| VASP | r2scan+rvv10 (charge +1) | 600 | Ag13In12N16O64 | 12.259 | 1 | −1101.30797 | −0.721 | 2.4358 |
| VASP | r2scan+rvv10 (charge +1) | 600 | Ag13In12N16O64 | 12.259 | 1 | −1101.48637 | −0.604 | 0.4283 |
| VASP | r2scan+rvv10 (charge +1) | 600 | Ag13In12N16O64 | 12.259 | 1 | −1101.10724 | −0.922 | 1.4947 |
| VASP | r2scan+rvv10 (charge +1) | 600 | Ag13In12N16O64 | 12.259 | 1 | −1101.30664 | −0.719 | 0.1341 |
| VASP | r2scan+rvv10 (charge +1) | 600 | Ag13In12N16O64 | 12.259 | 1 | −1101.31361 | −0.757 | 0.1855 |
| VASP | r2scan+rvv10 (charge +1) | 600 | Ag13In12N16O64 | 12.259 | 1 | −1101.04225 | −0.888 | 2.5755 |
| VASP | r2scan+rvv10 (charge +1) | 600 | Ag13In12N16O64 | 12.259 | 1 | −1101.37057 | −0.631 | 0.5082 |
| VASP | r2scan+rvv10 (charge +1) | 600 | Ag13In12N16O64 | 12.259 | 1 | −1101.39312 | −0.426 | 0.2677 |
| VASP | r2scan+rvv10 (charge +1) | 600 | Ag13In12N16O64 | 12.259 | 1 | −1101.39932 | −0.429 | 0.2836 |
